# Thermal conductivity of the lattice: Fr5Hg, polymorph S8

The DFT runs are in VASP (r²SCAN+rVV10).

Fr5Hg is treated as an alloy, with no charges.

Thermal conductivity of the lattice of polymorph S8, from three-phonon and isotope scattering in PET-MAD (phono3py, relaxation times, with the terms between branches)
| T (K) | Mean over directions (W/(m K)) | Share from coherence between branches |
| --- | --- | --- |
| 100 | 0.246 | 70% |
| 200 | 0.158 | 77% |
| 300 | 0.117 | 79% |
| 600 | 0.0669 | 82% |
| 900 | 0.0469 | 82% |

At 300 K, in W/(m K)
| Mean | Error bar | Along a | Along b | Along c | Mean with 30 nm grains |
| --- | --- | --- | --- | --- | --- |
| 0.1 | ±0.3 | 0.107 | 0.160 | 0.0733 | 0.116 |

Sources of the error bar of S8, added in quadrature
| Source | Arithmetic | Change (W/(m K)) |
| --- | --- | --- |
| Mesh, carried on to an endless one | (0.117 − 0.117)/(∛(126/36) − 1) | 0.000 |
| Range of the constants | 0.406 − 0.117 | 0.289 |
| The potential against DFT, in the particle part | 0.025 × (1.02²/0.77^3.5 − 1) | 0.040 |
| The potential against DFT, in the coherence | 0.093 × (1/√0.77 − 1) | 0.013 |

Diffusivity κ/C and effusivity √(κC) of S8, from the mean conductivity and the harmonic heat capacity
| T (K) | κ (W/(m K)) | C (MJ/(m³ K)) | Diffusivity (mm²/s) | Effusivity (W √s/(m² K)) |
| --- | --- | --- | --- | --- |
| 100 | 0.246 | 0.370 | 0.664 | 300 |
| 300 | 0.117 | 0.381 | 0.308 | 210 |
| 600 | 0.0669 | 0.382 | 0.175 | 160 |

The modes of S8 at 300 K, with medians weighted by the heat carried as particles
| Median frequency (THz) | Speed (km/s) | Lifetime (ps) | Mean free path (nm) |
| --- | --- | --- | --- |
| 0.5 | 2.07 | 0.32 | 0.83 |

Anharmonicity of S8
| T (K) | Width ÷ frequency, capped at 100%, mean by heat capacity | Heat capacity in overdamped modes | Anharmonic share of the rms force |
| --- | --- | --- | --- |
| 100 | 23.6% | 0.6% | 49% |
| 300 | 59.8% | 20.4% | 87% |
| 600 | 85.3% | 52.4% | 91% |

The potential's forces over r²SCAN+rVV10's, in a shaken cell of S8
| Part | Ratio | Rms miss |
| --- | --- | --- |
| Harmonic | 0.77 | 47% |
| Anharmonic | 1.02 | 179% |

Limits and warnings
The bar is the mean's alone, and covers the mesh and the range of the third-order constants, and the potential's difference from DFT. It doesn't cover the harmonic supercell's size, four-phonon scattering, the shift of frequencies with temperature or defects, which may matter more. The values along a, b and c understate the anisotropy: on the same mesh the principal values of S8 at 300 K are 0.0618, 0.0825 and 0.207 W/(m K).
In S8 a shorter range for the third-order constants changes the value by 246%, so it isn't converged in that range.
In S8 the modes' widths at 300 K average 60% of their frequencies, counting none as over 100%, and modes wider than their frequency hold 20.4% of the heat capacity. The theory takes the widths to be small, so the value is far rougher than its bar.
This is the lattice's part alone. If it is a metal, as in the DFT that relaxed it, the electrons carry heat too and scatter the phonons, and both are left out.
For these phonons DFT's structure of S8 was relaxed afresh in PET-MAD, which changed it by 9.9% in volume and up to 1.13 Å in an atom's place. The phonons are those of the result, which can differ from the search's structure too.
With the force constants interpolated between the supercell's own wave vectors, S8 has imaginary modes down to 0.48i THz, which are left out of any sum that meets them. At q = (1/2, 1/2, 0) in the conventional cell's reciprocal axes, interpolation gives 0.48i THz, and a supercell that holds that wave vector gives 0.47 THz. So that mode is an artefact of the interpolation. False softness tends to overstate the atoms' thermal motion, and makes other values that hang on the lowest modes less sure.
In S8 49% of the rms force at 100 K isn't harmonic, so its values at that temperature and above are rough.
The values are for a perfect crystal, and assume that the phase survives at each temperature.

Potential
The potential here is PET-MAD (pet-mad-s v1.6.0), an open one that learned r²SCAN and covers these elements. It has no spin–orbit coupling, and no bar covers that. Fr is given a mass of 223.02, and the heat and damage of radioactive decay are left out.

Wall time and hardware
The test of anharmonicity, the third-order constants and phono3py's three runs, in PET-MAD, for S8 (48 atoms in the cell): 2,019 s on 60 CPU cores, of which the potential used 32.
Three self-consistent points with forces in r²SCAN+rVV10 (VASP, without symmetry), for S8 (48 atoms in the cell): 259 min on 60 CPU cores.


Across the most widely spaced lattice planes of S8, which are 45.2 Å apart, the static elastic constants give the slowest sound
  0.49 km/s. At that speed it reaches the zone's edge at only 0.05 THz (the speed over twice the spacing), so the cut at 0.1 THz
  probably leaves out that whole branch along that direction. The conductivity that way may then be too low by more than its bar. Such soft modes can also change with the size of the displacements behind the force constants, which no bar covers.

